# A search for the full decomposition for F1-1: Cs5K5Rb6Tl5Au6Cl18F9

Its self-consistent runs, the preliminary ones and those for corrections included. Energies and band edges depend on the cutoff and k-points, and different programs and functionals share no zero
| Program | Functional | Cutoff (eV) | Cell | Å³/atom | k-points | Energy (eV) | Pressure (GPa) | Largest force (eV/Å) |
| --- | --- | --- | --- | --- | --- | --- | --- | --- |
| VASP | r2scan+rvv10 (spin) | 500 | Cs1Cl1 | 35.569 | 10 | −36.63192 |  | 0.0000 |
| VASP | r2scan+rvv10 | 600 | Cs1Cl1 | 34.076 | 8 | −36.64031 | 0.041 | 0.0000 |
| VASP | r2scan+rvv10 | 600 | Cs1Cl1 | 34.076 | 20 | −36.64027 | 0.075 | 0.0000 |
| VASP | r2scan+rvv10 (spin) | 500 | K1Cl1 | 31.008 | 8 | −18.44474 |  | 0.0000 |
| VASP | r2scan+rvv10 | 600 | K1Cl1 | 30.236 | 8 | −18.45050 | 0.006 | 0.0000 |
| VASP | r2scan+rvv10 | 600 | K1Cl1 | 30.236 | 20 | −18.45070 | 0.048 | 0.0000 |
| VASP | r2scan+rvv10 (spin) | 500 | Rb1Cl1 | 30.487 | 10 | −26.13066 |  | 0.0000 |
| VASP | r2scan+rvv10 | 600 | Rb1Cl1 | 29.433 | 8 | −26.13738 | 0.025 | 0.0000 |
| VASP | r2scan+rvv10 | 600 | Rb1Cl1 | 29.433 | 28 | −26.13756 | 0.069 | 0.0000 |
| VASP | r2scan+rvv10 (spin) | 500 | Tl1Cl1 | 28.254 | 10 | −60.75254 |  | 0.0000 |
| VASP | r2scan+rvv10 | 600 | Tl1Cl1 | 27.256 | 8 | −60.76780 | 0.035 | 0.0000 |
| VASP | r2scan+rvv10 | 600 | Tl1Cl1 | 27.256 | 28 | −60.76050 | 0.161 | 0.0000 |
| VASP | r2scan+rvv10 (spin) | 500 | Cs24Tl8Cl48 | 35.585 | 3 | −1473.75377 |  | 0.1040 |
| VASP | r2scan+rvv10 | 600 | Cs24Tl8Cl48 | 33.835 | 2 | −1474.17824 | 0.015 | 0.0036 |
| VASP | r2scan+rvv10 | 600 | Cs24Tl8Cl48 | 33.835 | 5 | −1474.23600 | 0.048 | 0.0089 |
| VASP | r2scan+rvv10 (spin) | 500 | K8Tl4F20 | 15.714 | 6 | −416.19627 |  | 0.0569 |
| VASP | r2scan+rvv10 | 600 | K8Tl4F20 | 15.334 | 5 | −416.13934 | 0.049 | 0.0068 |
| VASP | r2scan+rvv10 | 600 | K8Tl4F20 | 15.334 | 16 | −416.14066 | 0.013 | 0.0072 |
| VASP | r2scan+rvv10 (spin) | 500 | Rb1Cl1 | 36.084 | 8 | −26.12473 |  | 0.0000 |
| VASP | r2scan+rvv10 | 600 | Rb1Cl1 | 35.163 | 8 | −26.12952 | 0.007 | 0.0000 |
| VASP | r2scan+rvv10 | 600 | Rb1Cl1 | 35.163 | 20 | −26.12961 | 0.046 | 0.0000 |
| VASP | r2scan+rvv10 (spin) | 500 | K1F1 | 18.802 | 10 | −16.90107 |  | 0.0000 |
| VASP | r2scan+rvv10 | 600 | K1F1 | 18.371 | 10 | −16.90203 | 0.036 | 0.0000 |
| VASP | r2scan+rvv10 | 600 | K1F1 | 18.371 | 29 | −16.90196 | 0.000 | 0.0000 |
| VASP | r2scan+rvv10 (spin) | 500 | Rb1F1 | 22.331 | 10 | −24.49801 |  | 0.0000 |
| VASP | r2scan+rvv10 | 600 | Rb1F1 | 21.888 | 8 | −24.49713 | 0.018 | 0.0000 |
| VASP | r2scan+rvv10 | 600 | Rb1F1 | 21.888 | 22 | −24.49719 | 0.025 | 0.0000 |
| VASP | r2scan+rvv10 (spin) | 500 | Cs6Rb4Au8 | 39.943 | 5 | −621.72849 |  | 0.0525 |
| VASP | r2scan+rvv10 | 600 | Cs6Rb4Au8 | 39.135 | 6 | −621.83211 | −0.011 | 0.0078 |
| VASP | r2scan+rvv10 (spin) | 500 | Cs6Rb4Au8 | 39.135 | 14 | −621.74896 |  | 0.0168 |
| VASP | r2scan+rvv10 | 500 | Cs6Rb4Au8 | 39.135 | 14 | −621.74895 |  | 0.0165 |
| VASP | r2scan+rvv10 | 600 | Cs6Rb4Au8 | 39.135 | 26 | −621.78813 | −0.018 | 0.0167 |
| VASP | r2scan+rvv10 (spin) | 500 | Cs4Tl2Au6 | 31.711 | 8 | −510.56464 |  | 0.0572 |
| VASP | r2scan+rvv10 | 600 | Cs4Tl2Au6 | 30.762 | 8 | −510.64240 | −0.007 | 0.0031 |
| VASP | r2scan+rvv10 | 600 | Cs4Tl2Au6 | 30.762 | 22 | −510.67014 | −0.117 | 0.0256 |
| VASP | r2scan+rvv10 (spin) | 500 | Cs4Tl2Au6 | 30.762 | 20 | −510.63735 |  | 0.0158 |
| VASP | r2scan+rvv10 | 500 | Cs4Tl2Au6 | 30.762 | 20 | −510.63734 |  | 0.0187 |
| VASP | r2scan+rvv10 | 600 | Cs4Tl2Au6 | 30.762 | 30 | −510.66248 | −0.101 | 0.0214 |
| VASP | r2scan+rvv10 (spin) | 500 | Rb4Tl2Au6 | 29.652 | 8 | −468.64444 |  | 0.0558 |
| VASP | r2scan+rvv10 | 600 | Rb4Tl2Au6 | 28.832 | 10 | −468.79782 | 0.040 | 0.0162 |
| VASP | r2scan+rvv10 (spin) | 500 | Rb4Tl2Au6 | 28.832 | 20 | −468.74038 |  | 0.0463 |
| VASP | r2scan+rvv10 | 500 | Rb4Tl2Au6 | 28.832 | 20 | −468.74038 |  | 0.0462 |
| VASP | r2scan+rvv10 | 600 | Rb4Tl2Au6 | 28.832 | 36 | −468.76129 | 0.106 | 0.0227 |
| VASP | r2scan+rvv10 (spin) | 500 | Cs8Tl8F1 | 44.140 | 4 | −642.24634 |  | 0.1687 |
| VASP | r2scan+rvv10 | 600 | Cs8Tl8F1 | 42.384 | 4 | −642.45973 | −0.005 | 0.0021 |
| VASP | r2scan+rvv10 | 600 | Cs8Tl8F1 | 42.384 | 15 | −642.44659 | −0.005 | 0.0240 |
| VASP | r2scan+rvv10 (spin) | 500 | Cs16Tl22 | 46.984 | 2 | −1585.56615 |  | 0.1531 |
| VASP | r2scan+rvv10 | 600 | Cs16Tl22 | 45.730 | 2 | −1585.71659 | −0.007 | 0.0095 |
| VASP | r2scan+rvv10 | 600 | Cs16Tl22 | 45.730 | 4 | −1585.57057 | −0.007 | 0.0424 |
| VASP | r2scan+rvv10 | 600 | Cs16Tl22 | 45.730 | 8 | −1585.54617 | −0.010 | 0.0531 |
| VASP | r2scan+rvv10 (spin) | 500 | Rb16Tl22 | 42.372 | 2 | −1417.95502 |  | 0.2188 |
| VASP | r2scan+rvv10 | 600 | Rb16Tl22 | 41.848 | 2 | −1418.08788 | 0.005 | 0.0143 |
| VASP | r2scan+rvv10 | 600 | Rb16Tl22 | 41.848 | 4 | −1418.03198 | 0.003 | 0.0459 |
| VASP | r2scan+rvv10 | 600 | Rb16Tl22 | 41.848 | 8 | −1417.98172 | 0.003 | 0.0371 |
| VASP | r2scan+rvv10 (spin) | 500 | Cs1Au1 | 39.278 | 8 | −76.32737 |  | 0.0000 |
| VASP | r2scan+rvv10 | 600 | Cs1Au1 | 37.021 | 8 | −76.34433 | −0.009 | 0.0000 |
| VASP | r2scan+rvv10 | 600 | Cs1Au1 | 37.021 | 19 | −76.34785 | −0.044 | 0.0000 |
| VASP | r2scan+rvv10 (spin) | 500 | Cs1Rb14Tl27 | 40.435 | 2 | −1675.63478 |  | 0.1429 |
| VASP | r2scan+rvv10 | 600 | Cs1Rb14Tl27 | 38.504 | 4 | −1675.99517 | −0.008 | 0.0062 |
| VASP | r2scan+rvv10 | 600 | Cs1Rb14Tl27 | 38.504 | 8 | −1675.70139 | 0.081 | 0.1171 |
| VASP | r2scan+rvv10 (spin) | 500 | K5Rb1F6 | 19.440 | 10 | −108.92298 |  | 0.0565 |
| VASP | r2scan+rvv10 | 600 | K5Rb1F6 | 18.956 | 7 | −108.95363 | −0.000 | 0.0014 |
| VASP | r2scan+rvv10 | 600 | K5Rb1F6 | 18.956 | 33 | −108.95389 | 0.008 | 0.0014 |
| VASP | r2scan+rvv10 (spin) | 500 | K1Rb5F6 | 21.694 | 10 | −139.33843 |  | 0.0227 |
| VASP | r2scan+rvv10 | 600 | K1Rb5F6 | 21.303 | 8 | −139.34156 | −0.006 | 0.0012 |
| VASP | r2scan+rvv10 | 600 | K1Rb5F6 | 21.303 | 33 | −139.34181 | 0.001 | 0.0013 |
